# A comparison of methods: Li2Cr2AsBr5 (part 1 of 2)

The nominal charges in Li2Cr2AsBr5 are Li +1, Cr +3, As -3 and Br -1.

VASP's OUTCAR for polymorph S9, relaxed in r2SCAN+D3(BJ)
  FREE ENERGIE OF THE ION-ELECTRON SYSTEM (eV)
  ---------------------------------------------------
  free  energy   TOTEN  =      -271.20980588 eV
  energy  without entropy=     -271.20980588  energy(sigma->0) =     -271.20980588
 Edisp (eV)   -2.71868
  in kB      -2.92468    -3.23910    -3.08907     0.00000     0.00000     0.02466
  external pressure =       -3.08 kB  Pullay stress =        0.00 kB
 VOLUME and BASIS-vectors are now :
 -----------------------------------------------------------------------------
  energy-cutoff  :      600.00
  volume of cell :      479.30
      direct lattice vectors                 reciprocal lattice vectors
     0.000000000 -3.649064756  0.000000000     0.000000000 -0.274042821  0.000000000
    -7.455460544  0.000000000  0.000460213    -0.134130511  0.000000000 -0.010290050
     1.351597644  0.000000000-17.618036709    -0.000003504  0.000000000 -0.056760282
  length of vectors
     3.649064756  7.455460558 17.669805705     0.274042821  0.134524642  0.056760282

VASP's OUTCAR for polymorph S9, relaxed in r2SCAN+D4
  FREE ENERGIE OF THE ION-ELECTRON SYSTEM (eV)
  ---------------------------------------------------
  free  energy   TOTEN  =      -270.31260991 eV
  energy  without entropy=     -270.31260991  energy(sigma->0) =     -270.31260991
  Edisp (eV):   -1.78408
  in kB      -3.18411    -3.29411    -3.20693     0.00000     0.00000    -0.09405
  external pressure =       -3.23 kB  Pullay stress =        0.00 kB
 VOLUME and BASIS-vectors are now :
 -----------------------------------------------------------------------------
  energy-cutoff  :      600.00
  volume of cell :      487.36
      direct lattice vectors                 reciprocal lattice vectors
     0.000000000 -3.657575462  0.000000000     0.000000000 -0.273405159  0.000000000
    -7.484661317  0.000000000 -0.003089312    -0.133602403  0.000000000 -0.010120376
     1.348512162  0.000000000-17.802150988     0.000023185  0.000000000 -0.056171231
  length of vectors
     3.657575462  7.484661954 17.853152799     0.273405159  0.133985163  0.056171236

VASP's OUTCAR for polymorph S9, relaxed in r2SCAN+rVV10
  FREE ENERGIE OF THE ION-ELECTRON SYSTEM (eV)
  ---------------------------------------------------
  free  energy   TOTEN  =      -263.64530768 eV
  energy  without entropy=     -263.64530768  energy(sigma->0) =     -263.64530768
  in kB      -3.22073    -3.92108    -2.99025     0.00000     0.00000     0.15397
  external pressure =       -3.38 kB  Pullay stress =        0.00 kB
 VOLUME and BASIS-vectors are now :
 -----------------------------------------------------------------------------
  energy-cutoff  :      600.00
  volume of cell :      482.73
      direct lattice vectors                 reciprocal lattice vectors
    -0.000000000 -3.658061994  0.000000000     0.000000000 -0.273368795  0.000000000
    -7.478602756 -0.000000000  0.007785624    -0.133725359  0.000000000 -0.010126449
     1.336332731  0.000000000-17.647012422    -0.000058998  0.000000000 -0.056671283
  length of vectors
     3.658061994  7.478606809 17.697537472     0.273368795  0.134108228  0.056671314

VASP's OUTCAR for polymorph S7, relaxed in r2SCAN+D3(BJ)
  FREE ENERGIE OF THE ION-ELECTRON SYSTEM (eV)
  ---------------------------------------------------
  free  energy   TOTEN  =      -271.21311256 eV
  energy  without entropy=     -271.21311256  energy(sigma->0) =     -271.21311256
 Edisp (eV)   -2.71725
  in kB      -3.24783    -3.55192    -3.16033     0.00000     0.00000    -0.07354
  external pressure =       -3.32 kB  Pullay stress =        0.00 kB
 VOLUME and BASIS-vectors are now :
 -----------------------------------------------------------------------------
  energy-cutoff  :      600.00
  volume of cell :      479.56
      direct lattice vectors                 reciprocal lattice vectors
     0.000000000 -3.649194828  0.000000000     0.000000000 -0.274033053  0.000000000
    -7.455958299  0.000000000  0.000511799    -0.134122167  0.000000000 -0.018136395
     2.383408180  0.000000000-17.625766629    -0.000003894  0.000000000 -0.056735647
  length of vectors
     3.649194828  7.455958316 17.786182384     0.274033053  0.135342840  0.056735648

VASP's OUTCAR for polymorph S7, relaxed in r2SCAN+D4
  FREE ENERGIE OF THE ION-ELECTRON SYSTEM (eV)
  ---------------------------------------------------
  free  energy   TOTEN  =      -270.31661651 eV
  energy  without entropy=     -270.31661651  energy(sigma->0) =     -270.31661651
  Edisp (eV):   -1.78688
  in kB      -2.84851    -3.19159    -2.85401     0.00000     0.00000    -0.06509
  external pressure =       -2.96 kB  Pullay stress =        0.00 kB
 VOLUME and BASIS-vectors are now :
 -----------------------------------------------------------------------------
  energy-cutoff  :      600.00
  volume of cell :      486.67
      direct lattice vectors                 reciprocal lattice vectors
     0.000000000 -3.657158731  0.000000000     0.000000000 -0.273436313  0.000000000
    -7.480310476  0.000000000 -0.003019866    -0.133677062  0.000000000 -0.017906018
     2.382834061  0.000000000-17.789005426     0.000022693  0.000000000 -0.056211458
  length of vectors
     3.657158731  7.480311086 17.947886010     0.273436313  0.134870984  0.056211462

VASP's OUTCAR for polymorph S7, relaxed in r2SCAN+rVV10
  FREE ENERGIE OF THE ION-ELECTRON SYSTEM (eV)
  ---------------------------------------------------
  free  energy   TOTEN  =      -263.64849756 eV
  energy  without entropy=     -263.64849756  energy(sigma->0) =     -263.64849756
  in kB      -3.55279    -4.06855    -3.39369     0.00000     0.00000    -0.12999
  external pressure =       -3.67 kB  Pullay stress =        0.00 kB
 VOLUME and BASIS-vectors are now :
 -----------------------------------------------------------------------------
  energy-cutoff  :      600.00
  volume of cell :      483.57
      direct lattice vectors                 reciprocal lattice vectors
     0.000000000 -3.656858942 -0.000000000    -0.000000000 -0.273458729  0.000000000
    -7.476492577  0.000000000 -0.004743742    -0.133741042  0.000000000 -0.018149316
     2.399980987 -0.000000000-17.685292121     0.000035873  0.000000000 -0.056539293
  length of vectors
     3.656858942  7.476494082 17.847393819     0.273458729  0.134966899  0.056539304

VASP's OUTCAR for polymorph S15, relaxed in r2SCAN+D3(BJ)
  FREE ENERGIE OF THE ION-ELECTRON SYSTEM (eV)
  ---------------------------------------------------
  free  energy   TOTEN  =      -271.20697503 eV
  energy  without entropy=     -271.20697503  energy(sigma->0) =     -271.20697503
 Edisp (eV)   -2.70245
  in kB      -3.08052    -3.46915    -3.10583     0.00000     0.00000    -0.05386
  external pressure =       -3.22 kB  Pullay stress =        0.00 kB
 VOLUME and BASIS-vectors are now :
 -----------------------------------------------------------------------------
  energy-cutoff  :      600.00
  volume of cell :      480.48
      direct lattice vectors                 reciprocal lattice vectors
     0.000000000 -3.652852286 -0.000000000    -0.047867610 -0.273758675 -0.013070752
   -10.445149251  1.826426143 -0.001199008    -0.095735219  0.000000000 -0.026141504
     3.438549872  0.000000000-12.592631263     0.000009115  0.000000000 -0.079409032
  length of vectors
     3.652852286 10.603630358 13.053658007     0.278219274  0.099240166  0.079409032

VASP's OUTCAR for polymorph S15, relaxed in r2SCAN+D4
  FREE ENERGIE OF THE ION-ELECTRON SYSTEM (eV)
  ---------------------------------------------------
  free  energy   TOTEN  =      -270.30280397 eV
  energy  without entropy=     -270.30280397  energy(sigma->0) =     -270.30280397
  Edisp (eV):   -1.76124
  in kB      -3.05679    -3.43355    -2.96300     0.00000     0.00000     0.07670
  external pressure =       -3.15 kB  Pullay stress =        0.00 kB
 VOLUME and BASIS-vectors are now :
 -----------------------------------------------------------------------------
  energy-cutoff  :      600.00
  volume of cell :      488.43
      direct lattice vectors                 reciprocal lattice vectors
     0.000000000 -3.661996881  0.000000000    -0.047624889 -0.273075055 -0.012876003
   -10.493939531  1.830998441 -0.017652973    -0.095249777  0.000000000 -0.025752006
     3.434725072  0.000000000-12.704128874     0.000132354  0.000000000 -0.078678783
  length of vectors
     3.661996881 10.652494252 13.160251775     0.277495779  0.098669579  0.078678894

VASP's OUTCAR for polymorph S15, relaxed in r2SCAN+rVV10
  FREE ENERGIE OF THE ION-ELECTRON SYSTEM (eV)
  ---------------------------------------------------
  free  energy   TOTEN  =      -263.65160972 eV
  energy  without entropy=     -263.65160972  energy(sigma->0) =     -263.65160972
  in kB      -2.63189    -3.08916    -2.61134    -0.00000     0.00000     0.03813
  external pressure =       -2.78 kB  Pullay stress =        0.00 kB
 VOLUME and BASIS-vectors are now :
 -----------------------------------------------------------------------------
  energy-cutoff  :      600.00
  volume of cell :      483.88
      direct lattice vectors                 reciprocal lattice vectors
    -0.000000000 -3.658541775  0.000000000    -0.047830095 -0.273332946 -0.012930670
   -10.459077400  1.829270887  0.020004355    -0.095660191 -0.000000000 -0.025861340
     3.420400631  0.000000000-12.651941989    -0.000151251 -0.000000000 -0.079080140
  length of vectors
     3.658541775 10.617859116 13.106135073     0.277787364  0.099094304  0.079080284

VASP's OUTCAR for polymorph F1, relaxed in r2SCAN+D3(BJ)
  FREE ENERGIE OF THE ION-ELECTRON SYSTEM (eV)
  ---------------------------------------------------
  free  energy   TOTEN  =      -271.22923680 eV
  energy  without entropy=     -271.22923680  energy(sigma->0) =     -271.22923680
 Edisp (eV)   -2.74531
  in kB      -4.04839    -3.74128    -3.70056    -0.00713    -0.00931    -0.00050
  external pressure =       -3.83 kB  Pullay stress =        0.00 kB
 VOLUME and BASIS-vectors are now :
 -----------------------------------------------------------------------------
  energy-cutoff  :      600.00
  volume of cell :      475.11
      direct lattice vectors                 reciprocal lattice vectors
     3.647434523  0.000162595  0.000277893     0.274165298  0.000001007  0.000094228
    -0.000027428  7.451232382  0.000151260    -0.000006718  0.134205792  0.009651314
    -0.006003533 -1.257154796 17.481290061    -0.000004358 -0.000001161  0.057203931
  length of vectors
     3.647434537  7.451232384 17.526436501     0.274165314  0.134552378  0.057203931

VASP's OUTCAR for polymorph F1, relaxed in r2SCAN+D4
  FREE ENERGIE OF THE ION-ELECTRON SYSTEM (eV)
  ---------------------------------------------------
  free  energy   TOTEN  =      -270.32125020 eV
  energy  without entropy=     -270.32125020  energy(sigma->0) =     -270.32125020
  Edisp (eV):   -1.80854
  in kB      -3.27053    -2.91466    -2.85397    -0.00142     0.04358    -0.00624
  external pressure =       -3.01 kB  Pullay stress =        0.00 kB
 VOLUME and BASIS-vectors are now :
 -----------------------------------------------------------------------------
  energy-cutoff  :      600.00
  volume of cell :      481.28
      direct lattice vectors                 reciprocal lattice vectors
     3.654262330  0.000073047 -0.000031057     0.273653042  0.000007743  0.000116461
    -0.000211056  7.471120093 -0.000791439    -0.000002594  0.133849754  0.009587674
    -0.007466500 -1.262721700 17.628359584     0.000000482  0.000006009  0.056727206
  length of vectors
     3.654262331  7.471120138 17.673527759     0.273653067  0.134192698  0.056727207

VASP's OUTCAR for polymorph F1, relaxed in r2SCAN+rVV10
  FREE ENERGIE OF THE ION-ELECTRON SYSTEM (eV)
  ---------------------------------------------------
  free  energy   TOTEN  =      -263.66291773 eV
  energy  without entropy=     -263.66291773  energy(sigma->0) =     -263.66291773
  in kB      -3.47529    -3.02731    -3.00617     0.00551    -0.02867    -0.00129
  external pressure =       -3.17 kB  Pullay stress =        0.00 kB
 VOLUME and BASIS-vectors are now :
 -----------------------------------------------------------------------------
  energy-cutoff  :      600.00
  volume of cell :      476.94
      direct lattice vectors                 reciprocal lattice vectors
     3.652420434 -0.000271829 -0.001610267     0.273790939 -0.000007143 -0.000235668
     0.000197400  7.462230809  0.003164224     0.000005747  0.134012249 -0.009587371
     0.015095685  1.251944724 17.499690217     0.000025192 -0.000024232  0.057145581
  length of vectors
     3.652420799  7.462231482 17.544422223     0.273791040  0.134354757  0.057145591

VASP's OUTCAR for polymorph F2, relaxed in r2SCAN+D3(BJ)
  FREE ENERGIE OF THE ION-ELECTRON SYSTEM (eV)
  ---------------------------------------------------
  free  energy   TOTEN  =      -271.22329193 eV
  energy  without entropy=     -271.22329193  energy(sigma->0) =     -271.22329193
 Edisp (eV)   -2.75264
  in kB      -3.11291    -3.72718    -3.08549    -0.00000    -0.00000    -0.03647
  external pressure =       -3.31 kB  Pullay stress =        0.00 kB
 VOLUME and BASIS-vectors are now :
 -----------------------------------------------------------------------------
  energy-cutoff  :      600.00
  volume of cell :      472.27
      direct lattice vectors                 reciprocal lattice vectors
     0.000000000 -3.656905471 -0.000000000    -0.047842213 -0.273455250 -0.035286422
   -10.460591828  1.828452736  0.012975738    -0.095583953 -0.000000000  0.010425819
    -1.346444955  1.828452736-12.344212589    -0.000100474  0.000000000 -0.080998663
  length of vectors
     3.656905471 10.619199083 12.551324148     0.279842425  0.096150870  0.080998725

VASP's OUTCAR for polymorph F2, relaxed in r2SCAN+D4
  FREE ENERGIE OF THE ION-ELECTRON SYSTEM (eV)
  ---------------------------------------------------
  free  energy   TOTEN  =      -270.30334264 eV
  energy  without entropy=     -270.30334264  energy(sigma->0) =     -270.30334264
  Edisp (eV):   -1.79226
  in kB      -2.85087    -3.24964    -2.83890    -0.00000    -0.00000    -0.05090
  external pressure =       -2.98 kB  Pullay stress =        0.00 kB
 VOLUME and BASIS-vectors are now :
 -----------------------------------------------------------------------------
  energy-cutoff  :      600.00
  volume of cell :      480.61
      direct lattice vectors                 reciprocal lattice vectors
    -0.000000000 -3.663629556 -0.000000000    -0.047444016 -0.272953361 -0.034776247
   -10.521545393  1.831814778 -0.023453660    -0.095066818  0.000000000  0.010652703
    -1.397451814  1.831814778-12.471135014     0.000178786  0.000000000 -0.080205197
  length of vectors
     3.663629556 10.679841428 12.682177475     0.279220091  0.095661800  0.080205397

VASP's OUTCAR for polymorph F2, relaxed in r2SCAN+rVV10
  FREE ENERGIE OF THE ION-ELECTRON SYSTEM (eV)
  ---------------------------------------------------
  free  energy   TOTEN  =      -263.66652876 eV
  energy  without entropy=     -263.66652876  energy(sigma->0) =     -263.66652876
  in kB      -2.59995    -3.03150    -2.43236     0.00000     0.00000    -0.16606
  external pressure =       -2.69 kB  Pullay stress =        0.00 kB
 VOLUME and BASIS-vectors are now :
 -----------------------------------------------------------------------------
  energy-cutoff  :      600.00
  volume of cell :      475.52
      direct lattice vectors                 reciprocal lattice vectors
     0.000000000 -3.661418412  0.000000000    -0.047823630 -0.273118198 -0.034937321
   -10.480641641  1.830709206  0.034986420    -0.095377873  0.000000000  0.010824064
    -1.405761567  1.830709206-12.387079749    -0.000269388 -0.000000000 -0.080698706
  length of vectors
     3.661418412 10.639387644 12.600293905     0.279466038  0.095990098  0.080699155

VASP's OUTCAR for polymorph S12, relaxed in r2SCAN+D3(BJ)
  FREE ENERGIE OF THE ION-ELECTRON SYSTEM (eV)
  ---------------------------------------------------
  free  energy   TOTEN  =      -271.20267643 eV
  energy  without entropy=     -271.20267643  energy(sigma->0) =     -271.20267643
 Edisp (eV)   -2.73307
  in kB      -3.11688    -3.66581    -3.12496     0.00000     0.00000    -0.04863
  external pressure =       -3.30 kB  Pullay stress =        0.00 kB
 VOLUME and BASIS-vectors are now :
 -----------------------------------------------------------------------------
  energy-cutoff  :      600.00
  volume of cell :      475.80
      direct lattice vectors                 reciprocal lattice vectors
    -0.000000000 -3.653322808  0.000000000    -0.047732801 -0.273723416 -0.018571930
   -10.473894620  1.826661404 -0.002782108    -0.095465603 -0.000000000 -0.037143860
     4.837477896  0.000000000-12.433084201     0.000021362 -0.000000000 -0.080422254
  length of vectors
     3.653322808 10.631987967 13.341018520     0.278474138  0.102437042  0.080422257

VASP's OUTCAR for polymorph S12, relaxed in r2SCAN+D4
  FREE ENERGIE OF THE ION-ELECTRON SYSTEM (eV)
  ---------------------------------------------------
  free  energy   TOTEN  =      -270.28937277 eV
  energy  without entropy=     -270.28937277  energy(sigma->0) =     -270.28937277
  Edisp (eV):   -1.77819
  in kB      -3.07372    -3.48320    -3.12230     0.00000     0.00000    -0.05116
  external pressure =       -3.23 kB  Pullay stress =        0.00 kB
 VOLUME and BASIS-vectors are now :
 -----------------------------------------------------------------------------
  energy-cutoff  :      600.00
  volume of cell :      484.58
      direct lattice vectors                 reciprocal lattice vectors
     0.000000000 -3.660984893  0.000000000    -0.047466053 -0.273150540 -0.018358470
   -10.531426539  1.830492446 -0.006250358    -0.094932107 -0.000000000 -0.036716939
     4.859935999  0.000000000-12.565425458     0.000047222 -0.000000000 -0.079565193
  length of vectors
     3.660984893 10.689325825 13.472523700     0.277851178  0.101785257  0.079565207

VASP's OUTCAR for polymorph S12, relaxed in r2SCAN+rVV10
  FREE ENERGIE OF THE ION-ELECTRON SYSTEM (eV)
  ---------------------------------------------------
  free  energy   TOTEN  =      -263.64325756 eV
  energy  without entropy=     -263.64325756  energy(sigma->0) =     -263.64325756
  in kB      -2.86565    -3.32654    -2.91115    -0.00000    -0.00000    -0.00279
  external pressure =       -3.03 kB  Pullay stress =        0.00 kB
 VOLUME and BASIS-vectors are now :
 -----------------------------------------------------------------------------
  energy-cutoff  :      600.00
  volume of cell :      479.48
      direct lattice vectors                 reciprocal lattice vectors
    -0.000000000 -3.658013852 -0.000000000    -0.047661212 -0.273372393 -0.018508965
   -10.489318700  1.829006926 -0.003585044    -0.095322424  0.000000000 -0.037017930
     4.852192235 -0.000000000-12.494559469     0.000027351  0.000000000 -0.080024213
  length of vectors
     3.658013852 10.647585923 13.403648228     0.278112636  0.102257967  0.080024218

VASP's OUTCAR for polymorph S13, relaxed in r2SCAN+D3(BJ)
  FREE ENERGIE OF THE ION-ELECTRON SYSTEM (eV)
  ---------------------------------------------------
  free  energy   TOTEN  =      -271.15329789 eV
  energy  without entropy=     -271.15329789  energy(sigma->0) =     -271.15329789
 Edisp (eV)   -2.72379
  in kB      -4.04109    -3.91434    -3.41675     0.00000     0.00000    -0.04146
  external pressure =       -3.79 kB  Pullay stress =        0.00 kB
 VOLUME and BASIS-vectors are now :
 -----------------------------------------------------------------------------
  energy-cutoff  :      600.00
  volume of cell :      477.39
      direct lattice vectors                 reciprocal lattice vectors
    -0.000000000 -3.657617136  0.000000000     0.000000000 -0.273402044  0.000000000
    -7.628090476  0.000000000  0.009238184    -0.131101876  0.000000000 -0.006167219
     0.804939677 -0.000000000-17.111294339    -0.000070780  0.000000000 -0.058444262
  length of vectors
     3.657617136  7.628096070 17.130216631     0.273402044  0.131246854  0.058444305

VASP's OUTCAR for polymorph S13, relaxed in r2SCAN+D4
  FREE ENERGIE OF THE ION-ELECTRON SYSTEM (eV)
  ---------------------------------------------------
  free  energy   TOTEN  =      -270.24930312 eV
  energy  without entropy=     -270.24930312  energy(sigma->0) =     -270.24930312
  Edisp (eV):   -1.78405
  in kB      -2.98908    -2.79931    -2.53062     0.00000     0.00000    -0.00707
  external pressure =       -2.77 kB  Pullay stress =        0.00 kB
 VOLUME and BASIS-vectors are now :
 -----------------------------------------------------------------------------
  energy-cutoff  :      600.00
  volume of cell :      485.16
      direct lattice vectors                 reciprocal lattice vectors
     0.000000000 -3.663259279  0.000000000    -0.000000000 -0.272980951  0.000000000
    -7.662018328  0.000000000 -0.017592217    -0.130500943 -0.000000000 -0.005649075
     0.748165840 -0.000000000-17.283599885     0.000132831  0.000000000 -0.057852567
  length of vectors
     3.663259279  7.662038524 17.299785465     0.272980951  0.130623154  0.057852719

VASP's OUTCAR for polymorph S13, relaxed in r2SCAN+rVV10
  FREE ENERGIE OF THE ION-ELECTRON SYSTEM (eV)
  ---------------------------------------------------
  free  energy   TOTEN  =      -263.59626679 eV
  energy  without entropy=     -263.59626679  energy(sigma->0) =     -263.59626679
  in kB      -3.11024    -3.37533    -3.15565     0.00000     0.00000     0.06889
  external pressure =       -3.21 kB  Pullay stress =        0.00 kB
 VOLUME and BASIS-vectors are now :
 -----------------------------------------------------------------------------
  energy-cutoff  :      600.00
  volume of cell :      480.14
      direct lattice vectors                 reciprocal lattice vectors
    -0.000000000 -3.662123350  0.000000000    -0.000000000 -0.273065625  0.000000000
    -7.640312223  0.000000000 -0.001862028    -0.130883236  0.000000000 -0.006022633
     0.789628864 -0.000000000-17.160131668     0.000014202 -0.000000000 -0.058273958
  length of vectors
     3.662123350  7.640312450 17.178289571     0.273065625  0.131021729  0.058273959

VASP's OUTCAR for polymorph F3, relaxed in r2SCAN+D3(BJ)
  FREE ENERGIE OF THE ION-ELECTRON SYSTEM (eV)
  ---------------------------------------------------
  free  energy   TOTEN  =      -271.17469619 eV
  energy  without entropy=     -271.17469619  energy(sigma->0) =     -271.17469619
 Edisp (eV)   -2.74230
  in kB      -3.38502    -3.14929    -2.77136     0.00000     0.00000    -0.06691
  external pressure =       -3.10 kB  Pullay stress =        0.00 kB
 VOLUME and BASIS-vectors are now :
 -----------------------------------------------------------------------------
  energy-cutoff  :      600.00
  volume of cell :      474.39
      direct lattice vectors                 reciprocal lattice vectors
    -0.000000000 -3.654232524 -0.000000000     0.000000000 -0.273655273  0.000000000
    -7.629236665  0.000000000  0.000600448    -0.131075083  0.000000000 -0.004709028
     0.611318832 -0.000000000-17.015968210    -0.000004625  0.000000000 -0.058768494
  length of vectors
     3.654232524  7.629236688 17.026945846     0.273655273  0.131159644  0.058768494

VASP's OUTCAR for polymorph F3, relaxed in r2SCAN+D4
  FREE ENERGIE OF THE ION-ELECTRON SYSTEM (eV)
  ---------------------------------------------------
  free  energy   TOTEN  =      -270.25930261 eV
  energy  without entropy=     -270.25930261  energy(sigma->0) =     -270.25930261
  Edisp (eV):   -1.77758
  in kB      -4.37706    -4.22724    -3.89048     0.00000     0.00000    -0.01247
  external pressure =       -4.16 kB  Pullay stress =        0.00 kB
 VOLUME and BASIS-vectors are now :
 -----------------------------------------------------------------------------
  energy-cutoff  :      600.00
  volume of cell :      485.53
      direct lattice vectors                 reciprocal lattice vectors
     0.000000000 -3.663788384  0.000000000     0.000000000 -0.272941528  0.000000000
    -7.675559013 -0.000000000 -0.009984362    -0.130277866 -0.000000000 -0.004462503
     0.591373139  0.000000000-17.264488706     0.000075342  0.000000000 -0.057919783
  length of vectors
     3.663788384  7.675565507 17.274614105     0.272941528  0.130354272  0.057919832

VASP's OUTCAR for polymorph F3, relaxed in r2SCAN+rVV10
  FREE ENERGIE OF THE ION-ELECTRON SYSTEM (eV)
  ---------------------------------------------------
  free  energy   TOTEN  =      -263.61677540 eV
  energy  without entropy=     -263.61677540  energy(sigma->0) =     -263.61677540
  in kB      -3.10735    -3.54567    -3.25535     0.00000     0.00000     0.03759
  external pressure =       -3.30 kB  Pullay stress =        0.00 kB
 VOLUME and BASIS-vectors are now :
 -----------------------------------------------------------------------------
  energy-cutoff  :      600.00
  volume of cell :      477.75
      direct lattice vectors                 reciprocal lattice vectors
     0.000000000 -3.661188722  0.000000000    -0.000000000 -0.273135333  0.000000000
    -7.642242196  0.000000000 -0.001912172    -0.130850470 -0.000000000 -0.004715227
     0.615289021 -0.000000000-17.074652487     0.000014654  0.000000000 -0.058565818
  length of vectors
     3.661188722  7.642242435 17.085734931     0.273135333  0.130935400  0.058565819
